# The study of a defect for F3-1: Sr5Ti9Hg3PbO27

Its self-consistent runs, the preliminary ones and those for corrections included. Energies and band edges depend on the cutoff and k-points, and different programs and functionals share no zero. A gap that is reported also takes in k-points off these meshes
| Program | Functional | Cutoff (eV) | Cell | Å³/atom | k-points | Energy (eV) | Band edges on its mesh (eV) | Pressure (GPa) | Largest force (eV/Å) |
| --- | --- | --- | --- | --- | --- | --- | --- | --- | --- |
| Our DFT code | r2scan+rvv10 | 500 | Sr5Pb1Hg3Ti9O27 | 11.768 | 13 | −109097.49494 | 10.3374 12.5816 | −0.051 | 0.0620 |
| Our DFT code | r2scan+rvv10 | 500 | Sr5Pb1Hg3Ti9O27 | 11.748 | 13 | −109097.49770 | 10.3737 12.5984 | −0.001 | 0.0067 |
| Our DFT code | r2scan+rvv10 | 500 | Sr5Pb1Hg3Ti9O27 | 11.748 | 42 | −109097.49777 | 10.3674 12.5802 | −0.001 | 0.0070 |
| Our DFT code | r2scan (the frozen core as stored) | 500 | Sr5Pb1Hg3Ti9O27 | 11.748 | 13 | −109130.49159 | 10.3846 12.6252 | 1.547 | 0.0280 |
| Our DFT code | r2scan (the frozen core as stored) | 500 | Sr5Pb1Hg3Ti9O27 | 11.748 | 42 | −109130.49166 | 10.3783 12.6066 | 1.547 | 0.0278 |
| Our DFT code | r2scan (the frozen core as stored) | 500 | Sr5Pb1Hg3Ti9O27 | 11.748 | 42 | −109130.49166 | 10.3783 12.6066 |  |  |
| Our DFT code | hse06 (the frozen core as stored) | 500 | Sr5Pb1Hg3Ti9O27 | 11.748 | 6 | −108953.38007 | 9.8912 12.9966 |  |  |
| Our DFT code | r2scan (the frozen core as stored) | 500 | Sr5Pb1Hg3Ti9O27 | 11.748 | 22 | −109130.49159 | 10.3846 12.6252 | 1.547 | 0.0279 |
| VASP | r2scan | 420 | Sr5Pb1Hg3Ti9O27 | 11.748 | 22 | −687.14435 |  | 0.180 | 0.1473 |
| VASP | r2scan+rvv10 | 420 | Sr5Pb1Hg3Ti9O27 | 11.748 | 22 | −678.79536 |  | −1.268 | 0.1669 |
| Our DFT code | r2scan | 500 | Sr5Pb1Hg3Ti9O27 | 11.748 | 13 | −109130.49726 | 10.3872 12.6283 | 1.592 | 0.0261 |
| Our DFT code | r2scan | 500 | Sr5Pb1Hg3Ti9O27 | 11.748 | 42 | −109130.49733 | 10.3808 12.6097 | 1.592 | 0.0260 |
| Our DFT code | r2scan | 500 | Sr5Pb1Hg3Ti9O27 | 11.748 | 13 | −109130.49726 | 10.3872 12.6283 |  |  |
| Our DFT code | r2scan | 500 | Sr5Pb1Hg3Ti9O27 | 11.748 | 22 | −109130.49723 | 10.3573 12.6097 |  |  |
| VASP | r2scan+rvv10 | 420 | Hg1 | 26.759 | 231 | −49.05232 |  | −0.765 | 0.0000 |
| VASP | r2scan+rvv10 | 420 | N2 | 764.940 | 1 | −17.72354 |  | 0.018 | 2.9433 |
| VASP | r2scan+rvv10 | 420 | Pb1 | 31.126 | 72 | −55.89972 |  | −0.529 | 0.0000 |
| VASP | r2scan+rvv10 | 420 | Sr1 | 56.701 | 45 | −14.82894 |  | −0.125 | 0.0000 |
| VASP | r2scan+rvv10 | 420 | Ti2 | 17.303 | 120 | −25.39404 |  | −0.766 | 0.0000 |
| Our DFT code | r2scan+rvv10 (spin) | 500 | Hg4O4 | 16.745 | 20 | −57564.62971 | 9.7806 11.4703 | −2.046 | 0.0794 |
| Our DFT code | r2scan+rvv10 | 500 | Hg4O4 | 16.020 | 16 | −57564.67116 | 10.6631 12.1802 | 0.017 | 0.0030 |
| Our DFT code | r2scan+rvv10 | 500 | Hg4O4 | 16.021 | 16 | −57564.67117 | 10.6610 12.1772 | −0.005 | 0.0015 |
| Our DFT code | r2scan+rvv10 | 500 | Hg4O4 | 16.021 | 60 | −57564.67091 | 10.6192 12.1773 | −0.003 | 0.0018 |
| Our DFT code | r2scan+rvv10 (spin) | 500 | Ti4O8 | 10.222 | 20 | −14580.27768 | 8.6638 11.7497 | −1.374 | 0.0415 |
| Our DFT code | r2scan+rvv10 | 500 | Ti4O8 | 10.153 | 16 | −14580.28226 | 8.7747 11.8336 | 0.028 | 0.0074 |
| Our DFT code | r2scan+rvv10 | 500 | Ti4O8 | 10.153 | 63 | −14580.28225 | 8.7747 11.8645 | 0.028 | 0.0074 |
| Our DFT code | r2scan+rvv10 (spin) | 500 | Ti6Pb2O14 | 12.158 | 14 | −46842.69375 | 8.5295 10.8957 | −1.245 | 0.0798 |
| Our DFT code | r2scan+rvv10 | 500 | Ti6Pb2O14 | 12.056 | 10 | −46842.70625 | 8.6325 11.0306 | −0.009 | 0.0410 |
| Our DFT code | r2scan+rvv10 | 500 | Ti6Pb2O14 | 12.056 | 48 | −46842.70622 | 8.6898 11.0302 | −0.009 | 0.0409 |
| Our DFT code | r2scan+rvv10 (spin) | 500 | Sr2Ti2O6 | 11.924 | 12 | −15543.64277 | 9.6052 11.8799 | −1.482 | 0.0113 |
| Our DFT code | r2scan+rvv10 | 500 | Sr2Ti2O6 | 11.826 | 12 | −15543.64790 | 9.7120 12.0133 | 0.056 | 0.0113 |
| Our DFT code | r2scan+rvv10 | 500 | Sr2Ti2O6 | 11.826 | 40 | −15543.64903 | 9.7116 12.0141 | 0.054 | 0.0113 |

Its other runs
| Program | Run | Functional | Cutoff or basis | Atoms | k-mesh | Charge | Energy (eV) | Levels round the gap (eV) |
| --- | --- | --- | --- | --- | --- | --- | --- | --- |
| VASP | supercell | pbesol | 420 eV | 90 | one point |  | −702.80155 | 3.126 3.290 5.373 5.506 |
| VASP | supercell | pbesol | 420 eV | 90 | one point | -1 | −698.01143 | 3.305 3.392 5.455 5.551 |
| VASP | supercell | pbesol | 420 eV | 90 | one point | -1 | −697.40909 | 3.373 3.429 5.382 5.517 |
| VASP | supercell | pbesol | 420 eV | 90 | one point | -1 | −697.28280 | 3.434 3.530 5.400 5.520 |
| VASP | supercell | pbesol | 420 eV | 90 | one point | +1 | −705.30503 | 3.256 3.346 4.285 5.424 |
| VASP | supercell | pbesol | 420 eV | 90 | one point | +1 | −705.30561 | 3.256 3.338 4.285 5.420 |
| VASP | supercell | pbesol | 420 eV | 90 | one point | +1 | −706.00421 | 3.287 3.844 5.365 5.450 |
| VASP | supercell | pbesol | 420 eV | 90 | one point | +3 | −712.58546 | 3.116 3.336 4.275 4.468 |
| VASP | supercell | pbesol | 420 eV | 90 | one point | +3 | −712.58583 | 3.115 3.342 4.286 4.475 |
| VASP | supercell | pbesol | 420 eV | 90 | one point | +3 | −714.80541 | 3.224 3.465 5.347 5.463 |
| VASP | supercell | pbesol | 420 eV | 90 | one point | +1 | −705.21750 | 3.592 4.533 5.380 5.517 |
| VASP | supercell | pbesol | 420 eV | 90 | one point |  | −701.52792 | 3.273 3.381 5.419 5.534; 3.251 3.367 3.709 5.426 |
| VASP | supercell | pbesol | 420 eV | 90 | one point |  | −700.91966 | 3.933 4.870 5.362 5.439; 3.334 3.947 5.100 5.374 |
| VASP | supercell | pbesol | 420 eV | 90 | one point |  | −701.52876 | 3.272 3.375 5.412 5.533; 3.246 3.370 3.733 5.420 |
| VASP | supercell | pbesol | 420 eV | 90 | one point | +2 | −710.13313 | 3.214 3.502 5.321 5.448; 3.183 3.296 4.473 5.329 |
| VASP | supercell | pbesol | 420 eV | 90 | one point | +2 | −709.89225 | 3.476 4.591 5.382 5.507; 3.147 3.498 4.846 5.391 |
| VASP | supercell | pbesol | 420 eV | 90 | one point | +2 | −710.13844 | 3.213 3.513 5.318 5.438; 3.186 3.292 4.484 5.326 |
| VASP | supercell | r2scan+rvv10 | 420 eV | 90 | one point |  | −1357.73578 | 3.090 3.239 5.659 5.762 |
| VASP | supercell | r2scan+rvv10 | 420 eV | 90 | one point | -1 | −1352.39797 | 3.317 3.399 5.742 5.830 |
| VASP | supercell | r2scan+rvv10 | 420 eV | 90 | one point | +1 | −1360.42281 | 3.255 3.835 5.648 5.737 |
| VASP | supercell | r2scan+rvv10 | 420 eV | 90 | one point | +3 | −1369.16018 | 3.182 3.407 5.620 5.764 |
| VASP | supercell | r2scan+rvv10 | 420 eV | 90 | one point |  | −1356.17067 | 3.220 3.242 5.697 5.807; 3.221 3.387 4.481 5.705 |
| VASP | supercell | r2scan+rvv10 | 420 eV | 90 | one point | +2 | −1364.72146 | 3.159 3.269 5.573 5.736; 3.127 3.280 4.982 5.584 |
| VASP | supercell | pbesol | 420 eV | 90 | one point |  | −702.79835 | 3.131 3.291 5.362 5.476 |
